# Thermal expansion and heat capacity: RbMgAuBr4, polymorph S10

The nominal charges in RbMgAuBr4 are Rb +1, Mg +2, Au +1 and Br -1.

Thermal expansion and heat capacity of polymorph S10, from harmonic phonons in the learned potential
| At 300 K | Value | Error bar | The bar covers |
| --- | --- | --- | --- |
| Volume expansion, first order (10⁻⁶/K) | 101.7 | ±10.4 | supercell, mesh and strain; the two theories |
| Volume expansion, quasi-harmonic over volume (10⁻⁶/K) | 112.0 | ±10.6 | the two theories; the fit's range |
| Grüneisen parameter, αBV/Cv | 0.96 | ±0.10 | supercell, mesh and strain; the two theories |
| Cp (J/(K mol of atoms)) | 25.01 | ±0.19 | supercell, mesh and strain; the expansion's bar |
| Vibrational entropy (J/(K mol of atoms)) | 47.00 | ±0.05 | supercell, mesh and strain |
| Static bulk modulus (GPa) | 12.3 | ±0.1 | supercell, mesh and strain |
| Bulk modulus, quasi-harmonic over volume (GPa) | 10.7 | ±0.2 | the fit's range |
| Cp (J/(g K)) | 0.279 | ±0.002 | supercell, mesh and strain; the expansion's bar |
| Debye temperature of the hot limit, from the mean square frequency (K) | 254 | not calculated | nothing |

Linear expansion of S10 at 300 K, to first order (10⁻⁶/K)
| Run | Along a | Along b | Along c | Least principal value | Middle | Greatest |
| --- | --- | --- | --- | --- | --- | --- |
| Main | 40.9 | 44.0 | 37.9 | 8.4 | 25.4 | 67.9 |
| Repeated with other settings | 44.3 | 33.3 | 44.8 | 6.6 | 22.1 | 71.1 |

Against temperature
| T (K) | Volume expansion, first order (10⁻⁶/K) | Volume expansion, quasi-harmonic over volume (10⁻⁶/K) | Cp, first order (J/(g K)) | Bulk modulus, quasi-harmonic over volume (GPa) |
| --- | --- | --- | --- | --- |
| 100 | 89.8 | 94.9 | 0.221 | 11.5 |
| 200 | 99.5 | 107.2 | 0.265 | 11.1 |
| 300 | 101.7 | 112.0 | 0.279 | 10.7 |
| 400 | 102.6 | 115.1 | 0.287 | 10.2 |

Sources of the error bar on the first-order volume expansion of S10, added in quadrature
| Source | Arithmetic | Change (10⁻⁶/K) |
| --- | --- | --- |
| supercell, mesh and strain | 99.84 − 101.73 | −1.89 |
| the two theories | 111.96 − 101.73 | 10.23 |

Limits and warnings
No bar covers anharmonicity beyond the quasi-harmonic level or the functional's error.
In S10 45% of the rms force at 600 K isn't harmonic, so its values at that temperature and above are rough.
For Rb in S10 45% of the rms force isn't harmonic at 300 K, so that element's motion is rough from there.
No separate long-range electric term is added to the phonons, so the splitting of longitudinal from transverse optical modes is missing at Γ and rough near it.
Values above room temperature assume that the phase survives.

Wall time and hardware
The relaxation and the phonons at rest, under strain and at each volume, with their tests, in the learned potential, for S10 (14 atoms in the cell): 6 s on one H100 and 20 CPU cores, both shared with up to five other calculations.
